# A shear to the peak of the stress for F1-1: Na5Zn3CuSi3Se3Cl18

Its self-consistent runs, the preliminary ones and those for corrections included. Energies and band edges depend on the cutoff and k-points, and different programs and functionals share no zero. A gap that is reported also takes in k-points off these meshes
| Program | Functional | Cutoff (eV) | Cell | Å³/atom | k-points | Energy (eV) | Band edges on its mesh (eV) | Pressure (GPa) | Largest force (eV/Å) |
| --- | --- | --- | --- | --- | --- | --- | --- | --- | --- |
| Our DFT code | r2scan+rvv10 | 500 | Na5Cu1Zn3Si3Se3Cl18 | 25.351 | 10 | −61929.11719 | 3.2088 6.1906 | −0.000 | 0.0041 |
| Our DFT code | r2scan+rvv10 | 500 | Na5Cu1Zn3Si3Se3Cl18 | 25.351 | 30 | −61929.11730 | 3.2088 6.1906 | −0.000 | 0.0041 |
| Our DFT code | r2scan+rvv10 | 500 | Na5Cu1Zn3Si3Se3Cl18 | 25.351 | 13 | −61929.11436 | 3.2100 6.1928 | −0.000 | 0.0010 |
| Our DFT code | r2scan+rvv10 | 500 | Na5Cu1Zn3Si3Se3Cl18 | 25.605 | 13 | −61929.10743 | 3.1286 6.0912 | −0.134 | 0.0011 |
| Our DFT code | r2scan+rvv10 | 500 | Na5Cu1Zn3Si3Se3Cl18 | 25.605 | 13 | −61929.10935 | 3.1252 6.0980 | −0.133 | 0.0005 |
| Our DFT code | r2scan+rvv10 | 500 | Na5Cu1Zn3Si3Se3Cl18 | 25.605 | 13 | −61929.11028 | 3.1268 6.0935 | −0.129 | 0.0015 |
| Our DFT code | r2scan+rvv10 | 500 | Na5Cu1Zn3Si3Se3Cl18 | 25.351 | 13 | −61929.11317 | 3.2043 6.1946 | 0.009 | 0.0017 |
| Our DFT code | r2scan+rvv10 | 500 | Na5Cu1Zn3Si3Se3Cl18 | 25.351 | 13 | −61929.11361 | 3.2130 6.1913 | −0.003 | 0.0011 |
| Our DFT code | r2scan+rvv10 | 500 | Na5Cu1Zn3Si3Se3Cl18 | 25.352 | 13 | −61929.11454 | 3.2093 6.1924 | −0.001 | 0.0008 |
| Our DFT code | r2scan+rvv10 | 500 | Na5Cu1Zn3Si3Se3Cl18 | 25.355 | 13 | −61929.07404 | 3.2183 6.1960 | 0.018 | 0.0020 |
| Our DFT code | r2scan+rvv10 | 500 | Na5Cu1Zn3Si3Se3Cl18 | 25.389 | 13 | −61929.07425 | 3.2075 6.1816 | −0.002 | 0.0010 |
| Our DFT code | r2scan+rvv10 | 500 | Na5Cu1Zn3Si3Se3Cl18 | 25.435 | 13 | −61928.96526 | 3.2031 6.1687 | 0.046 | 0.0008 |
| Our DFT code | r2scan+rvv10 | 500 | Na5Cu1Zn3Si3Se3Cl18 | 25.482 | 13 | −61928.98330 | 3.2317 6.1893 | 0.090 | 0.0004 |
| Our DFT code | r2scan+rvv10 | 500 | Na5Cu1Zn3Si3Se3Cl18 | 25.589 | 13 | −61928.98053 | 3.2112 6.1299 | 0.033 | 0.0009 |
| Our DFT code | r2scan+rvv10 | 500 | Na5Cu1Zn3Si3Se3Cl18 | 25.611 | 13 | −61928.99331 | 3.1959 6.1319 | 0.013 | 0.0009 |
| Our DFT code | r2scan+rvv10 | 500 | Na5Cu1Zn3Si3Se3Cl18 | 25.609 | 13 | −61928.99393 | 3.1982 6.1321 | 0.011 | 0.0011 |
| Our DFT code | r2scan+rvv10 | 500 | Na5Cu1Zn3Si3Se3Cl18 | 25.601 | 13 | −61928.99491 | 3.2032 6.1337 | 0.006 | 0.0011 |
| Our DFT code | r2scan+rvv10 | 500 | Na5Cu1Zn3Si3Se3Cl18 | 25.597 | 13 | −61928.99527 | 3.2058 6.1352 | 0.004 | 0.0013 |
| Our DFT code | r2scan+rvv10 | 500 | Na5Cu1Zn3Si3Se3Cl18 | 25.599 | 13 | −61928.99540 | 3.2053 6.1346 | 0.001 | 0.0013 |
| Our DFT code | r2scan+rvv10 | 500 | Na5Cu1Zn3Si3Se3Cl18 | 25.371 | 13 | −61929.10018 | 3.2078 6.1871 | −0.005 | 0.0009 |
| Our DFT code | r2scan+rvv10 | 500 | Na5Cu1Zn3Si3Se3Cl18 | 25.362 | 13 | −61929.10020 | 3.2112 6.1909 | 0.000 | 0.0021 |
| Our DFT code | r2scan+rvv10 | 500 | Na5Cu1Zn3Si3Se3Cl18 | 25.413 | 13 | −61929.02393 | 3.2081 6.1734 | 0.010 | 0.0009 |
| Our DFT code | r2scan+rvv10 | 500 | Na5Cu1Zn3Si3Se3Cl18 | 25.422 | 13 | −61929.02522 | 3.2078 6.1648 | −0.001 | 0.0004 |
| Our DFT code | r2scan+rvv10 | 500 | Na5Cu1Zn3Si3Se3Cl18 | 25.428 | 13 | −61929.02977 | 3.2183 6.1515 | −0.027 | 0.0010 |
| Our DFT code | r2scan+rvv10 | 500 | Na5Cu1Zn3Si3Se3Cl18 | 25.359 | 13 | −61929.02844 | 3.2529 6.1729 | −0.003 | 0.0007 |
| Our DFT code | r2scan+rvv10 | 500 | Na5Cu1Zn3Si3Se3Cl18 | 25.363 | 13 | −61929.03018 | 3.2432 6.1745 | 0.003 | 0.0008 |
| Our DFT code | r2scan+rvv10 | 500 | Na5Cu1Zn3Si3Se3Cl18 | 25.368 | 13 | −61929.03020 | 3.2422 6.1722 | −0.000 | 0.0009 |
| Our DFT code | r2scan+rvv10 | 500 | Na5Cu1Zn3Si3Se3Cl18 | 25.346 | 13 | −61929.00314 | 3.2672 6.1786 | 0.013 | 0.0014 |
| Our DFT code | r2scan+rvv10 | 500 | Na5Cu1Zn3Si3Se3Cl18 | 25.407 | 13 | −61929.00645 | 3.2286 6.1617 | −0.002 | 0.0011 |
| Our DFT code | r2scan+rvv10 | 500 | Na5Cu1Zn3Si3Se3Cl18 | 25.397 | 13 | −61929.00735 | 3.2358 6.1629 | −0.003 | 0.0015 |
| Our DFT code | r2scan+rvv10 | 500 | Na5Cu1Zn3Si3Se3Cl18 | 25.387 | 13 | −61929.00731 | 3.2412 6.1662 | 0.001 | 0.0016 |
